# A search under pressure: Zr2Si3Se9O

DFT here is VASP in r²SCAN+rVV10.

S84 at 5 GPa, as DFT relaxed it:
Cm; a 23.247, b 3.539, c 16.989, α 90.0, β 114.0, γ 90.0
Zr 2a 0.933 0.000 0.003
Zr 2a 0.126 0.000 0.705
Zr 2a 0.867 0.000 0.457
Zr 2a 0.047 0.500 0.456
Si 2a 0.818 0.500 0.602
Si 2a 0.381 0.000 0.793
Si 2a 0.129 0.500 0.877
Si 2a 0.848 0.500 0.121
Si 2a 0.765 0.500 0.220
Si 2a 0.085 0.000 0.309
Se 2a 0.946 0.000 0.806
Se 2a 0.343 0.000 0.893
Se 2a 0.803 0.000 0.030
Se 2a 0.205 0.500 0.825
Se 2a 0.017 0.000 0.553
Se 2a 0.157 0.500 0.616
Se 2a 0.516 0.000 0.008
Se 2a 0.048 0.500 0.746
Se 2a 0.763 0.000 0.521
Se 2a 0.916 0.500 0.390
Se 2a 0.706 0.000 0.147
Se 2a 0.771 0.500 0.357
Se 2a 0.137 0.000 0.452
Se 2a 0.130 0.000 0.963
Se 2a 0.108 0.500 0.242
Se 2a 0.910 0.500 0.593
Se 2a 0.991 0.000 0.317
Se 2a 0.948 0.500 0.135
O 2a 0.320 0.000 0.699
O 2a 0.831 0.500 0.204
Zr has 6 to 8 Se at 2.60–3.02 Å; Si has 4 Se/O at 1.62–2.30 Å.

VASP's OSZICAR for S84 at 5 GPa, and the stress from its OUTCAR, to which the script adds a correction for the finite basis (the Pulay stress):
       N       E                     dE             d eps       ncg     rms          rms(c)
DAV:   1    -0.448262658882E+03   -0.44826E+03   -0.88981E+00  5176   0.117E+01    0.478E+00
DAV:   2    -0.447959384505E+03    0.30327E+00   -0.55424E-01  5776   0.398E+00    0.291E+00
DAV:   3    -0.447962259737E+03   -0.28752E-02   -0.30251E-01  6056   0.188E+00    0.129E+00
DAV:   4    -0.447963392977E+03   -0.11332E-02   -0.35162E-02  6520   0.956E-01    0.312E-01
DAV:   5    -0.447963336990E+03    0.55987E-04   -0.80063E-03  6352   0.300E-01    0.106E-01
DAV:   6    -0.447963152154E+03    0.18484E-03   -0.11498E-03  6120   0.175E-01    0.409E-02
DAV:   7    -0.447963153265E+03   -0.11114E-05   -0.34911E-04  6240   0.673E-02    0.255E-02
DAV:   8    -0.447963141253E+03    0.12012E-04   -0.54658E-05  4704   0.518E-02    0.870E-03
DAV:   9    -0.447963140655E+03    0.59871E-06   -0.30182E-05  4520   0.176E-02
   1 F= -.44796314E+03 E0= -.44796314E+03  d E =-.300643E-26
  in kB      50.79637    41.14539    50.93097    -0.00000    -0.00000    -0.03020
  external pressure =       47.62 kB  Pullay stress =        0.00 kB

S65 at 5 GPa, as DFT relaxed it:
P1; a 3.494, b 16.021, c 17.400, α 81.8, β 89.9, γ 89.7
Zr 0.548 0.097 0.892
Zr 0.056 0.136 0.092
Zr 0.051 0.769 0.485
Zr 0.546 0.631 0.682
Zr 0.554 0.551 0.242
Zr 0.050 0.404 0.378
Si 0.074 0.518 0.026
Si 0.053 0.051 0.686
Si 0.549 0.242 0.209
Si 0.060 0.890 0.808
Si 0.551 0.994 0.426
Si 0.047 0.457 0.763
Si 0.555 0.887 0.287
Si 0.069 0.737 0.069
Si 0.549 0.326 0.546
Se 0.040 0.467 0.153
Se 0.553 0.083 0.604
Se 0.048 0.142 0.775
Se 0.548 0.368 0.801
Se 0.206 0.654 0.980
Se 0.534 0.276 0.081
Se 0.557 0.102 0.216
Se 0.054 0.205 0.938
Se 0.550 0.033 0.045
Se 0.577 0.462 0.967
Se 0.063 0.961 0.911
Se 0.049 0.084 0.428
Se 0.546 0.889 0.527
Se 0.049 0.290 0.628
Se 0.044 0.585 0.806
Se 0.052 0.511 0.637
Se 0.048 0.754 0.649
Se 0.551 0.649 0.522
Se 0.562 0.799 0.821
Se 0.552 0.762 0.363
Se 0.567 0.828 0.046
Se 0.050 0.680 0.195
Se 0.049 0.276 0.281
Se 0.549 0.458 0.487
Se 0.550 0.267 0.437
Se 0.043 0.574 0.352
Se 0.056 0.906 0.203
O 0.057 0.953 0.725
O 0.556 0.958 0.344
O 0.551 0.432 0.309
Zr has 7 or 8 Se/O at 2.09–2.89 Å; Si has 4 Se/O at 1.61–2.30 Å.

VASP's OSZICAR for S65 at 5 GPa, and the stress from its OUTCAR, to which the script adds a correction for the finite basis (the Pulay stress):
       N       E                     dE             d eps       ncg     rms          rms(c)
DAV:   1    -0.672997954980E+03   -0.67300E+03   -0.12178E+01  7760   0.120E+01    0.503E+00
DAV:   2    -0.672380387354E+03    0.61757E+00   -0.17192E+00  7488   0.545E+00    0.350E+00
DAV:   3    -0.672377116154E+03    0.32712E-02   -0.55478E-01  8616   0.207E+00    0.230E+00
DAV:   4    -0.672381145103E+03   -0.40289E-02   -0.99378E-02  8880   0.103E+00    0.643E-01
DAV:   5    -0.672381718255E+03   -0.57315E-03   -0.14612E-02  9360   0.397E-01    0.143E-01
DAV:   6    -0.672381375577E+03    0.34268E-03   -0.29833E-03  9336   0.172E-01    0.723E-02
DAV:   7    -0.672381346006E+03    0.29571E-04   -0.55086E-04  9160   0.928E-02    0.276E-02
DAV:   8    -0.672381343815E+03    0.21906E-05   -0.10347E-04  7968   0.326E-02
   1 F= -.67238134E+03 E0= -.67238134E+03  d E =-.572387E-07
  in kB      48.98761    48.52506    48.49940     0.01102    -0.00052    -0.01560
  external pressure =       48.67 kB  Pullay stress =        0.00 kB

S16 at 5 GPa, as DFT relaxed it:
P1; a 3.506, b 14.267, c 19.537, α 88.4, β 89.9, γ 83.0
Zr 0.567 0.865 0.129
Zr 0.037 0.923 0.937
Zr 0.875 0.244 0.470
Zr 0.338 0.339 0.293
Zr 0.776 0.438 0.796
Zr 0.199 0.593 0.642
Si 0.238 0.522 0.976
Si 0.052 0.892 0.307
Si 0.558 0.883 0.793
Si 0.976 0.048 0.199
Si 0.497 0.000 0.538
Si 0.755 0.501 0.202
Si 0.422 0.147 0.653
Si 0.363 0.269 0.955
Si 0.685 0.624 0.494
Se 0.218 0.549 0.863
Se 0.565 0.865 0.378
Se 0.107 0.780 0.226
Se 0.218 0.576 0.151
Se 0.362 0.382 0.032
Se 0.606 0.785 0.887
Se 0.489 0.021 0.851
Se 0.106 0.787 0.047
Se 0.503 0.991 0.023
Se 0.693 0.610 0.011
Se 0.047 0.900 0.531
Se 0.455 0.098 0.446
Se 0.175 0.647 0.421
Se 0.838 0.345 0.183
Se 0.752 0.492 0.316
Se 0.895 0.211 0.333
Se 0.317 0.374 0.431
Se 0.429 0.145 0.175
Se 0.362 0.268 0.575
Se 0.910 0.171 0.981
Se 0.342 0.301 0.842
Se 0.066 0.869 0.719
Se 0.753 0.491 0.560
Se 0.635 0.722 0.585
Se 0.287 0.414 0.698
Se 0.685 0.622 0.739
Se 0.916 0.157 0.726
O 0.019 0.961 0.148
O 0.999 0.001 0.276
O 0.471 0.048 0.613
Zr has 7 Se/O at 2.25–2.85 Å; Si has 4 Se/O at 1.62–2.29 Å.

VASP's OSZICAR for S16 at 5 GPa, and the stress from its OUTCAR, to which the script adds a correction for the finite basis (the Pulay stress):
       N       E                     dE             d eps       ncg     rms          rms(c)
DAV:   1    -0.672895088729E+03   -0.67290E+03   -0.12990E+01  7712   0.112E+01    0.569E+00
DAV:   2    -0.672512506356E+03    0.38258E+00   -0.72141E-01  8504   0.363E+00    0.356E+00
DAV:   3    -0.672513593759E+03   -0.10874E-02   -0.48143E-01  9048   0.186E+00    0.132E+00
DAV:   4    -0.672512065404E+03    0.15284E-02   -0.53809E-02  9552   0.971E-01    0.332E-01
DAV:   5    -0.672511992725E+03    0.72679E-04   -0.13994E-02  8984   0.328E-01    0.129E-01
DAV:   6    -0.672511739573E+03    0.25315E-03   -0.18480E-03  9264   0.163E-01    0.641E-02
DAV:   7    -0.672511709131E+03    0.30442E-04   -0.65612E-04  9376   0.898E-02    0.310E-02
DAV:   8    -0.672511695748E+03    0.13383E-04   -0.10595E-04  7624   0.535E-02
   1 F= -.67251170E+03 E0= -.67251170E+03  d E =-.165433E-13
  in kB      48.80919    48.62657    48.61561     0.01832    -0.00641    -0.00751
  external pressure =       48.68 kB  Pullay stress =        0.00 kB

S1 at 5 GPa, as DFT relaxed it:
Cm; a 27.612, b 3.537, c 20.418, α 90.0, β 94.0, γ 90.0
Zr 2a 0.064 0.500 0.918
Zr 2a 0.016 0.000 0.085
Zr 2a 0.368 0.500 0.508
Zr 2a 0.343 0.000 0.694
Zr 2a 0.264 0.500 0.193
Zr 2a 0.193 0.000 0.344
Si 2a 0.229 0.000 0.018
Si 2a 0.111 0.000 0.747
Si 2a 0.040 0.500 0.224
Si 2a 0.001 0.000 0.760
Si 2a 0.498 0.000 0.461
Si 2a 0.280 0.500 0.792
Si 2a 0.421 0.000 0.345
Si 2a 0.341 0.000 0.048
Si 2a 0.187 0.500 0.487
Se 2a 0.204 0.000 0.120
Se 2a 0.147 0.500 0.700
Se 2a 0.122 0.000 0.857
Se 2a 0.247 0.000 0.844
Se 2a 0.086 0.500 0.138
Se 2a 0.468 0.000 0.161
Se 2a 0.094 0.000 0.007
Se 2a 0.486 0.000 0.996
Se 2a 0.197 0.500 0.961
Se 2a 0.495 0.500 0.869
Se 2a 0.049 0.000 0.481
Se 2a 0.445 0.000 0.538
Se 2a 0.179 0.000 0.557
Se 2a 0.362 0.500 0.799
Se 2a 0.267 0.500 0.682
Se 2a 0.393 0.500 0.636
Se 2a 0.308 0.000 0.556
Se 2a 0.459 0.000 0.716
Se 2a 0.357 0.000 0.408
Se 2a 0.385 0.500 0.014
Se 2a 0.335 0.000 0.157
Se 2a 0.051 0.000 0.295
Se 2a 0.251 0.500 0.423
Se 2a 0.131 0.500 0.400
Se 2a 0.280 0.000 0.287
Se 2a 0.175 0.500 0.250
Se 2a 0.412 0.500 0.276
O 2a 0.287 0.000 0.011
O 2a 0.053 0.000 0.728
O 2a 0.473 0.000 0.386
Zr has 7 Se at 2.59–2.92 Å; Si has 4 Se/O at 1.62–2.30 Å.

VASP's OSZICAR for S1 at 5 GPa, and the stress from its OUTCAR, to which the script adds a correction for the finite basis (the Pulay stress):
       N       E                     dE             d eps       ncg     rms          rms(c)
DAV:   1    -0.673044440695E+03   -0.67304E+03   -0.13217E+01  3944   0.116E+01    0.585E+00
DAV:   2    -0.672603259125E+03    0.44118E+00   -0.81209E-01  4360   0.390E+00    0.360E+00
DAV:   3    -0.672608786268E+03   -0.55271E-02   -0.52797E-01  4592   0.208E+00    0.143E+00
DAV:   4    -0.672607508727E+03    0.12775E-02   -0.56702E-02  4848   0.108E+00    0.394E-01
DAV:   5    -0.672607618151E+03   -0.10942E-03   -0.17749E-02  4776   0.381E-01    0.145E-01
DAV:   6    -0.672607326716E+03    0.29143E-03   -0.22253E-03  4592   0.204E-01    0.697E-02
DAV:   7    -0.672607305567E+03    0.21150E-04   -0.95812E-04  4672   0.107E-01    0.397E-02
DAV:   8    -0.672607272522E+03    0.33044E-04   -0.16233E-04  3992   0.685E-02    0.162E-02
DAV:   9    -0.672607270740E+03    0.17828E-05   -0.80972E-05  3648   0.241E-02
   1 F= -.67260727E+03 E0= -.67260727E+03  d E =-.678157E-19
  in kB      49.44749    41.96377    50.71278     0.00000    -0.00000    -0.10842
  external pressure =       47.37 kB  Pullay stress =        0.00 kB

ZrSe2 at 5 GPa, as DFT relaxed it:
Immm; a 3.629, b 5.444, c 12.272, α 90.0, β 90.0, γ 90.0
Zr 4i 0.500 0.500 0.632
Se 4j 0.500 0.000 0.706
Se 4h 0.500 0.751 0.000
Zr has 8 Se at 2.70–2.87 Å; Se–Se contacts of 2.71–2.73 Å.

VASP's OSZICAR for ZrSe2 at 5 GPa, and the stress from its OUTCAR, to which the script adds a correction for the finite basis (the Pulay stress):
       N       E                     dE             d eps       ncg     rms          rms(c)
DAV:   1    -0.114133110831E+03   -0.11413E+03   -0.26823E+00 17283   0.940E+00    0.137E+00
DAV:   2    -0.114100829090E+03    0.32282E-01   -0.70379E-02 22328   0.201E+00    0.632E-01
DAV:   3    -0.114095480804E+03    0.53483E-02   -0.28126E-02 18373   0.915E-01    0.208E-01
DAV:   4    -0.114095661677E+03   -0.18087E-03   -0.29732E-03 21355   0.370E-01    0.750E-02
DAV:   5    -0.114095776887E+03   -0.11521E-03   -0.14215E-04 18815   0.887E-02    0.196E-02
DAV:   6    -0.114095768616E+03    0.82706E-05   -0.41512E-05 18938   0.388E-02    0.376E-03
DAV:   7    -0.114095768459E+03    0.15683E-06   -0.20702E-06 12415   0.107E-02
   1 F= -.11409577E+03 E0= -.11409262E+03  d E =-.629656E-02
  in kB      46.17246    46.21267    46.76824    -0.00000     0.00000     0.00000
  external pressure =       46.38 kB  Pullay stress =        0.00 kB

SiSe2 at 5 GPa, as DFT relaxed it:
P-3m1; a 3.435, b 3.435, c 5.742, α 90.0, β 90.0, γ 120.0
Si 1b 0.000 0.000 0.500
Se 2d 0.333 0.667 0.254
Si has 6 Se at 2.44 Å.

VASP's OSZICAR for SiSe2 at 5 GPa, and the stress from its OUTCAR, to which the script adds a correction for the finite basis (the Pulay stress):
       N       E                     dE             d eps       ncg     rms          rms(c)
DAV:   1    -0.381492677213E+02   -0.38149E+02   -0.87826E-01  2816   0.273E+00    0.123E+00
DAV:   2    -0.381142391913E+02    0.35029E-01   -0.16324E-01  2704   0.103E+00    0.847E-01
DAV:   3    -0.381148610140E+02   -0.62182E-03   -0.11524E-02  2912   0.357E-01    0.432E-01
DAV:   4    -0.381151709755E+02   -0.30996E-03   -0.13040E-03  2944   0.135E-01    0.318E-02
DAV:   5    -0.381151743084E+02   -0.33328E-05   -0.47067E-05  2752   0.251E-02    0.869E-03
DAV:   6    -0.381151763423E+02   -0.20340E-05   -0.55102E-06  3072   0.800E-03    0.361E-03
DAV:   7    -0.381151768784E+02   -0.53602E-06   -0.47082E-07  1952   0.249E-03
   1 F= -.38115177E+02 E0= -.38115177E+02  d E =-.280471E-26
  in kB      48.35444    48.35444    50.38727    -0.00000     0.00000    -0.00000
  external pressure =       49.03 kB  Pullay stress =        0.00 kB

SiO2 at 5 GPa, as DFT relaxed it:
P42/mnm; a 4.152, b 4.152, c 2.661, α 90.0, β 90.0, γ 90.0
Si 2b 0.500 0.500 0.000
O 4f 0.195 0.195 0.000
Si has 6 O at 1.75–1.79 Å.

VASP's OSZICAR for SiO2 at 5 GPa, and the stress from its OUTCAR, to which the script adds a correction for the finite basis (the Pulay stress):
       N       E                     dE             d eps       ncg     rms          rms(c)
DAV:   1    -0.581609691459E+02   -0.58161E+02   -0.76355E-01  3768   0.924E+00    0.197E+00
DAV:   2    -0.581404783731E+02    0.20491E-01   -0.60720E-02  5120   0.291E+00    0.189E+00
DAV:   3    -0.581390379444E+02    0.14404E-02   -0.99790E-03  5080   0.755E-01    0.898E-01
DAV:   4    -0.581390781953E+02   -0.40251E-04   -0.92078E-04  5200   0.438E-01    0.209E-01
DAV:   5    -0.581390537051E+02    0.24490E-04   -0.21940E-04  5192   0.116E-01    0.703E-02
DAV:   6    -0.581390611028E+02   -0.73977E-05   -0.14469E-05  4216   0.288E-02    0.106E-02
DAV:   7    -0.581390601556E+02    0.94719E-06   -0.14414E-06  2680   0.215E-02
   1 F= -.58139060E+02 E0= -.58139060E+02  d E =-.593934E-21
  in kB      45.39689    45.39689    45.43237     0.00000     0.00000     0.00000
  external pressure =       45.41 kB  Pullay stress =        0.00 kB
